# Thermoelectric transport: Cs16ScGaFeCoH28, polymorph S47

The nominal charges in Cs16ScGaFeCoH28 are Cs +1, Sc +3, Ga +3, Fe +3, Co +3 and H -1.

Seebeck coefficient from the bands alone at 300 K, by net doping, for S47 with a gap of 1.28 eV, in μV/K (VASP, r²SCAN+U without spin–orbit coupling; BoltzTraP2; ± is the largest change with a tenth of the k-points left out)
| State | Carriers | 10¹⁸ per cm³ | 10¹⁹ | 10²⁰ | 10¹⁹, with the rate following the density of states |
| --- | --- | --- | --- | --- | --- |
| S47 | holes (too heavy for band transport) | +601 | +402 ± 1 | +197 | +414 |
| S47 | electrons (too heavy for band transport) | −607 | −408 ± 1 | −207 | −430 |

Spins
U − J is 1.5 eV on Fe d, as fixed by matching HSE06's moment in this compound. The moments were started parallel, which needn't be the lowest order, and the cell ended with 1.0 μB. That state is kept at every temperature. That parts the two spins' edges by 911 meV for holes and 7 meV for electrons. Once heat disorders the moments both spins would count alike, which can double a band's effective density of states and add up to (k/e) ln 2 to the size of its Seebeck coefficient.

No power factor or zT
Neither is given for holes and electrons, since their scattering wasn't calculated.
